# The study of a defect in HSE06 for F1-1: LiScAlPbBr9

Its self-consistent runs, the preliminary ones and those for corrections included. Energies and band edges depend on the cutoff and k-points, and different programs and functionals share no zero. A gap that is reported also takes in k-points off these meshes
| Program | Functional | Cutoff (eV) | Cell | Å³/atom | k-points | Energy (eV) | Band edges on its mesh (eV) | Pressure (GPa) | Largest force (eV/Å) |
| --- | --- | --- | --- | --- | --- | --- | --- | --- | --- |
| Our DFT code | r2scan+rvv10 | 500 | Li2Pb2Sc2Al2Br18 | 31.012 | 10 | −79890.57654 | 1.8061 5.2573 | −0.035 | 0.0344 |
| Our DFT code | r2scan+rvv10 | 500 | Li2Pb2Sc2Al2Br18 | 30.860 | 10 | −79890.57810 | 1.8592 5.3053 | −0.002 | 0.0020 |
| Our DFT code | r2scan+rvv10 | 500 | Li2Pb2Sc2Al2Br18 | 30.860 | 26 | −79890.57826 | 1.8592 5.3037 | −0.002 | 0.0020 |
| Our DFT code | r2scan (the frozen core as stored) | 500 | Li2Pb2Sc2Al2Br18 | 30.860 | 10 | −79924.86847 | 1.8629 5.3168 | 0.618 | 0.0582 |
| Our DFT code | r2scan (the frozen core as stored) | 500 | Li2Pb2Sc2Al2Br18 | 30.860 | 26 | −79924.86862 | 1.8629 5.3153 | 0.617 | 0.0582 |
| Our DFT code | r2scan (the frozen core as stored) | 500 | Li2Pb2Sc2Al2Br18 | 30.860 | 26 | −79924.86862 | 1.8629 5.3153 |  |  |
| Our DFT code | hse06 (the frozen core as stored) | 500 | Li2Pb2Sc2Al2Br18 | 30.860 | 5 | −79745.01126 | 1.5115 5.8454 |  |  |
| Our DFT code | r2scan (the frozen core as stored) | 500 | Li2Pb2Sc2Al2Br18 | 30.860 | 18 | −79924.86862 | 1.8629 5.3153 | 0.617 | 0.0582 |
| VASP | r2scan | 330 | Li2Pb2Sc2Al2Br18 | 30.860 | 18 | −431.56978 |  | 0.564 | 0.0642 |
| VASP | r2scan+rvv10 | 330 | Li2Pb2Sc2Al2Br18 | 30.860 | 18 | −426.09742 |  | −0.007 | 0.0403 |
| Our DFT code | r2scan | 500 | Li2Pb2Sc2Al2Br18 | 30.860 | 10 | −79924.88531 | 1.8691 5.3225 | 0.655 | 0.0392 |
| Our DFT code | r2scan | 500 | Li2Pb2Sc2Al2Br18 | 30.860 | 26 | −79924.88545 | 1.8691 5.3209 | 0.655 | 0.0392 |
| Our DFT code | r2scan | 500 | Li2Pb2Sc2Al2Br18 | 30.860 | 10 | −79924.88531 | 1.8691 5.3225 |  |  |
| Our DFT code | r2scan | 500 | Li2Pb2Sc2Al2Br18 | 30.860 | 10 | −79924.88531 | 1.8690 5.3225 |  |  |

Its other runs
| Program | Run | Functional | Cutoff or basis | Atoms | k-mesh | Charge | Energy (eV) | Levels round the gap (eV) |
| --- | --- | --- | --- | --- | --- | --- | --- | --- |
| VASP | supercell | pbesol | 300 eV | 52 | one point |  | −201.76757 | −0.253 −0.162 2.951 2.995 |
| VASP | supercell | pbesol | 300 eV | 52 | one point | +1 | −194.83118 | −0.241 −0.202 0.627 3.047 |
| VASP | supercell | pbesol | 300 eV | 52 | one point | +1 | −194.77318 | −0.198 −0.113 0.545 3.021 |
| VASP | supercell | pbesol | 300 eV | 52 | one point | -1 | −193.70829 | 0.108 0.565 3.022 3.068 |
| VASP | supercell | pbesol | 300 eV | 52 | one point | -1 | −193.71061 | 0.088 0.544 3.039 3.083 |
| VASP | supercell | pbesol | 300 eV | 52 | one point | -1 | −193.70666 | 0.091 0.567 3.044 3.084 |
| VASP | supercell | pbesol | 300 eV | 52 | one point | -1 | −193.70962 | 0.109 0.560 3.033 3.081 |
| VASP | supercell | pbesol | 300 eV | 52 | one point | -1 | −193.71223 | 0.115 0.572 3.033 3.079 |
| VASP | supercell | pbesol | 300 eV | 52 | one point |  | −194.29401 | −0.111 0.474 3.030 3.076; −0.164 −0.086 0.642 3.031 |
| VASP | supercell | pbesol | 300 eV | 52 | one point |  | −194.29252 | −0.125 0.469 3.041 3.078; −0.180 −0.101 0.638 3.042 |
| VASP | supercell | pbesol | 300 eV | 52 | one point |  | −194.29413 | −0.110 0.475 3.032 3.076; −0.165 −0.086 0.643 3.034 |
| VASP | supercell | r2scan+rvv10 | 330 eV | 52 | one point |  | −852.23985 | −0.355 −0.273 3.239 3.272 |
| VASP | supercell | r2scan+rvv10 | 330 eV | 52 | one point | +1 | −892.28959 | −0.326 −0.266 0.788 3.362 |
| VASP | supercell | r2scan+rvv10 | 330 eV | 52 | one point | -1 | −891.09180 | 0.036 0.548 3.362 3.391 |
| VASP | supercell | r2scan+rvv10 | 330 eV | 52 | one point |  | −891.72585 | −0.209 0.461 3.353 3.377; −0.253 −0.180 0.786 3.354 |
| VASP | supercell distorted for a carrier | pbesol | 300 eV | 52 | one point | -1 | −193.37321 | 0.202 1.208 2.979 3.026 |
| VASP | supercell distorted for a carrier | pbesol | 300 eV | 52 | one point | -1 | −193.33171 | 0.226 1.251 2.971 3.018 |
| VASP | supercell distorted for a carrier | pbesol | 300 eV | 52 | one point | -1 | −193.31012 | 0.227 1.276 2.980 3.028 |
| VASP | supercell distorted for a carrier | pbesol | 300 eV | 52 | one point | -1 | −193.35169 | 0.206 1.232 2.984 3.031 |
| VASP | supercell distorted for a carrier | pbesol | 300 eV | 52 | one point | -1 | −192.72199 | 0.709 1.300 3.035 3.055 |
| VASP | supercell distorted for a carrier | r2scan+rvv10 | 330 eV | 52 | one point | -1 | −890.69522 | 0.192 1.297 3.303 3.334 |
| VASP | supercell | pbesol | 300 eV | 52 | one point | -1 | −193.71139 | 0.108 0.558 3.031 3.076 |
| VASP | supercell | pbesol | 300 eV | 52 | one point |  | −201.76637 | −0.254 −0.167 2.984 3.028 |
| VASP | supercell | hse06 | 330 eV | 52 | one point | +1 | −221.27378 | −0.714 −0.626 0.973 3.863 |
| VASP | supercell | hse06 | 330 eV | 52 | one point |  | −229.61124 | −0.733 −0.623 3.741 3.786 |
| VASP | supercell | hse06 | 330 eV | 52 | one point |  | −220.66677 | −0.554 0.177 3.877 3.911; −0.614 −0.521 0.961 3.878 |
| VASP | supercell | hse06 | 330 eV | 52 | one point | -1 | −220.10043 | −0.301 0.268 3.866 3.907 |
| VASP | supercell | hse06 | 330 eV | 52 | one point |  | −220.66807 | −0.563 0.145 3.881 3.902; −0.620 −0.531 0.928 3.882 |
